# Self-consistent phonons for S1: LiGaPdI4

Its self-consistent runs, the preliminary ones and those for corrections included. Energies and band edges depend on the cutoff and k-points, and different programs and functionals share no zero. A gap that is reported also takes in k-points off these meshes
| Program | Functional | Cutoff (eV) | Cell | Å³/atom | k-points | Energy (eV) | Band edges on its mesh (eV) | Pressure (GPa) | Largest force (eV/Å) |
| --- | --- | --- | --- | --- | --- | --- | --- | --- | --- |
| Our DFT code | r2scan+rvv10 | 500 | Li4Pd4Ga4I16 | 30.768 | 6 | −164347.24447 | 6.2511 7.0514 | −0.312 | 0.0392 |
| Our DFT code | r2scan+rvv10 | 500 | Li4Pd4Ga4I16 | 30.325 | 9 | −164347.26432 | 6.4394 7.2242 | −0.001 | 0.0010 |
| Our DFT code | r2scan+rvv10 | 500 | Li4Pd4Ga4I16 | 30.325 | 15 | −164347.26448 | 6.4394 7.2242 | −0.001 | 0.0010 |
| Our DFT code | r2scan+rvv10 | 500 | Li4Pd4Ga4I16 | 30.325 | 12 | −164347.26441 | 6.4394 7.2242 | −0.001 | 0.0011 |
| Our DFT code | r2scan+rvv10 | 500 | Li4Pd4Ga4I16 | 30.325 | 16 | −164347.26451 | 6.3893 7.2877 | −0.001 | 0.0013 |
| Our DFT code | r2scan+rvv10 | 500 | Li4Pd4Ga4I16 | 32.351 | 16 | −164343.36071 | 5.5208 6.2739 | 0.216 | 5.6728 |
| Our DFT code | r2scan+rvv10 | 500 | Li4Pd4Ga4I16 | 32.351 | 16 | −164344.75609 | 5.6798 6.3029 | −0.554 | 1.8476 |
| Our DFT code | r2scan+rvv10 | 500 | Li4Pd4Ga4I16 | 32.351 | 16 | −164344.87169 | 5.5674 6.1542 | 0.403 | 2.0773 |
| Our DFT code | r2scan+rvv10 | 500 | Li4Pd4Ga4I16 | 32.351 | 16 | −164344.62387 | 5.6878 6.4677 | 0.426 | 1.7698 |
| Our DFT code | r2scan+rvv10 | 500 | Li4Pd4Ga4I16 | 32.351 | 16 | −164344.73604 | 5.6225 6.2992 | −0.920 | 1.7832 |
| Our DFT code | r2scan+rvv10 | 500 | Li4Pd4Ga4I16 | 32.351 | 16 | −164345.18206 | 5.7394 6.4448 | 0.679 | 2.2677 |
| Our DFT code | r2scan+rvv10 | 500 | Li4Pd4Ga4I16 | 32.351 | 16 | −164344.68262 | 5.5530 6.3975 | 0.119 | 1.9856 |
| Our DFT code | r2scan+rvv10 | 500 | Li4Pd4Ga4I16 | 32.351 | 16 | −164345.16396 | 5.6499 6.4046 | −0.415 | 1.7517 |
| Our DFT code | r2scan+rvv10 | 500 | Li4Pd4Ga4I16 | 32.351 | 16 | −164344.58271 | 5.6045 6.3889 | −0.224 | 2.2941 |
| Our DFT code | r2scan+rvv10 | 500 | Li4Pd4Ga4I16 | 32.351 | 16 | −164344.37008 | 5.6999 6.2657 | −0.409 | 1.4333 |
| Our DFT code | r2scan+rvv10 | 500 | Li4Pd4Ga4I16 | 32.351 | 16 | −164344.76086 | 5.6090 6.3343 | −0.756 | 1.4332 |
| Our DFT code | r2scan+rvv10 | 500 | Li4Pd4Ga4I16 | 32.351 | 16 | −164344.39753 | 5.7531 6.2042 | −0.053 | 2.4427 |
| Our DFT code | r2scan+rvv10 | 500 | Li4Pd4Ga4I16 | 32.351 | 16 | −164345.19237 | 5.4753 6.0989 | −1.725 | 1.2115 |
| Our DFT code | r2scan+rvv10 | 500 | Li4Pd4Ga4I16 | 32.351 | 16 | −164344.68749 | 5.6941 6.3240 | −0.099 | 1.6087 |
